# Local structure and the atoms' vibrations: Na9CaCu9Hg6Pd2Br36, polymorph F2

The nominal charges in Na9CaCu9Hg6Pd2Br36 are Na +1, Ca +2, Cu +1, Hg +2, Pd +2 and Br -1.

Local structure and the atoms' vibrations of polymorph F2: near contacts, from the learned potential's harmonic phonons
Polymorph F2's values are those of ordering F2-1 (P1, 63 atoms) alone. It stands for 100% of the weight at 300 K, which is its own and that of any other orderings that weren't calculated and are assigned to it. It is periodic, so disorder among the sites isn't included.
| Pair | Contacts in the primitive cell | Mean length (Å) | Static variance (Å²) | Thermal σ² at 20 K (Å²) | At 300 K | Range of lengths (Å) | Range of σ² at 300 K |
| --- | --- | --- | --- | --- | --- | --- | --- |
| Na–Cu | 6 | 3.592 | 0.0229 | 0.0094 | 0.0513 | 3.393 to 3.766 | 0.0420 to 0.0597 |
| Na–Br from 2.82 Å | 53 | 2.933 | 0.0040 | 0.0067 | 0.0241 | 2.816 to 3.124 | 0.0147 to 0.0478 |
| Na–Br from 3.33 Å | 1 | 3.328 | 0.0000 | 0.0133 | 0.1031 | 3.328 to 3.328 | 0.1031 to 0.1031 |
| Ca–Br | 6 | 2.881 | 0.0016 | 0.0035 | 0.0099 | 2.841 to 2.964 | 0.0085 to 0.0126 |
| Cu–Cu | 1 | 2.668 | 0.0000 | 0.0055 | 0.0281 | 2.668 to 2.668 | 0.0281 to 0.0281 |
| Cu–Br | 36 | 2.503 | 0.0224 | 0.0044 | 0.0236 | 2.369 to 3.041 | 0.0066 to 0.1379 |
| Cu–Pd | 2 | 2.939 | 0.0038 | 0.0050 | 0.0314 | 2.878 to 3.001 | 0.0230 to 0.0399 |
| Pd–Br | 8 | 2.452 | 0.0001 | 0.0017 | 0.0037 | 2.441 to 2.470 | 0.0035 to 0.0042 |
| Hg–Br | 25 | 2.694 | 0.0416 | 0.0025 | 0.0131 | 2.425 to 3.087 | 0.0026 to 0.0400 |

The atoms' vibrations in F2, where β is the reduced partition function ratio for a nominal isotope one unit heavier than the element's mean mass
| Element | Kinetic energy at 300 K (meV) | Mean force constant (N/m) | 1000 ln β per mass unit at 300 K | At 600 K |
| --- | --- | --- | --- | --- |
| Na | 40.49 | 31 | 2.76 | 0.69 |
| Ca | 41.50 | 88 | 2.56 | 0.65 |
| Cu | 39.70 | 47 | 0.55 | 0.14 |
| Br | 39.85 | 69 | 0.51 | 0.13 |
| Pd | 41.07 | 198 | 0.83 | 0.21 |
| Hg | 39.42 | 103 | 0.12 | 0.03 |

Limits and warnings
The motion is harmonic, so the peaks are symmetric. These values have no error bar of their own.
For these phonons DFT's structure of F2 was relaxed afresh in the learned potential, which changed it by 0.6% in volume and up to 0.98 Å in an atom's place. The phonons are those of the result, which can differ from the search's structure too.
In F2 50% of the rms force at 300 K isn't harmonic, so its values at that temperature and above are rough.
No separate long-range electric term is added to the phonons, so the splitting of longitudinal from transverse optical modes is missing at Γ and rough near it.
Neutrons are strongly absorbed by natural Hg, and that absorption is left out.

Wall time and hardware
The phonons, the pair distributions and the neutron spectra together, in the learned potential, for F2 (63 atoms in the cell): 44 s on one H100 and 20 CPU cores, both shared with up to five other calculations.
